# Excerpts of the DFT runs: LiAgH2O2

Calculated with VASP (r²SCAN+rVV10).

The nominal charges in LiAgH2O2 are Li +1, Ag +1, H +1 and O -2.

VASP, the last line of OSZICAR for every state that had DFT:
polymorph S2, state S2, 24 atoms: 1 F= -.19262027E+03 E0= -.19262027E+03  d E =-.284444E-15
    E0 / atoms = -192.62027 / 24 = -8.02584 eV
polymorph S10, state S10, 24 atoms: 1 F= -.19259133E+03 E0= -.19259133E+03  d E =-.184487E-34
    E0 / atoms = -192.59133 / 24 = -8.02464 eV
polymorph S3, state S3, 24 atoms: 1 F= -.19251223E+03 E0= -.19251223E+03  d E =-.489981E-18
    E0 / atoms = -192.51223 / 24 = -8.02134 eV
polymorph S1, state S1, 12 atoms: 1 F= -.96252012E+02 E0= -.96252012E+02  d E =-.702745E-29
    E0 / atoms = -96.25201 / 12 = -8.02100 eV
polymorph S33, state S33, 48 atoms: 1 F= -.38498271E+03 E0= -.38498271E+03  d E =-.344182E-87
    E0 / atoms = -384.98271 / 48 = -8.02047 eV
polymorph S1, state F1-4, 36 atoms: 1 F= -.28871146E+03 E0= -.28871146E+03  d E =-.384655E-68
    E0 / atoms = -288.71146 / 36 = -8.01976 eV
polymorph S1, state F1-2, 36 atoms: 1 F= -.28871147E+03 E0= -.28871147E+03  d E =-.877695E-69
    E0 / atoms = -288.71147 / 36 = -8.01976 eV
polymorph S1, state F1-5, 36 atoms: 1 F= -.28871103E+03 E0= -.28871103E+03  d E =-.132276E-60
    E0 / atoms = -288.71103 / 36 = -8.01975 eV
polymorph S1, state F1-1, 36 atoms: 1 F= -.28871002E+03 E0= -.28871002E+03  d E =-.769645E-73
    E0 / atoms = -288.71002 / 36 = -8.01972 eV
polymorph S19, state S19, 24 atoms: 1 F= -.19243463E+03 E0= -.19243463E+03  d E =-.270397E-48
    E0 / atoms = -192.43463 / 24 = -8.01811 eV
polymorph S24, state S24, 24 atoms: 1 F= -.19242035E+03 E0= -.19242035E+03  d E =-.951815E-52
    E0 / atoms = -192.42035 / 24 = -8.01751 eV
polymorph F1-7, state F1-7, 36 atoms: 1 F= -.28862814E+03 E0= -.28862814E+03  d E =-.164335E-16
    E0 / atoms = -288.62814 / 36 = -8.01745 eV
polymorph F2, state F2-1, 48 atoms: 1 F= -.38482147E+03 E0= -.38482147E+03  d E =-.369830E-11
    E0 / atoms = -384.82147 / 48 = -8.01711 eV
polymorph S1, state F1-81, 36 atoms: 1 F= -.28860329E+03 E0= -.28860329E+03  d E =-.361001E-43
    E0 / atoms = -288.60329 / 36 = -8.01676 eV
polymorph F2, state F2-2, 48 atoms: 1 F= -.38479776E+03 E0= -.38479776E+03  d E =-.242892E-15
    E0 / atoms = -384.79776 / 48 = -8.01662 eV
polymorph S189, state S189, 48 atoms: 1 F= -.38464313E+03 E0= -.38464313E+03  d E =-.831780E-12
    E0 / atoms = -384.64313 / 48 = -8.01340 eV
polymorph S358, state S358, 12 atoms: 1 F= -.96071247E+02 E0= -.96071247E+02  d E =-.728924E-12
    E0 / atoms = -96.07125 / 12 = -8.00594 eV
polymorph S1, state F1-39, 36 atoms: 1 F= -.28816815E+03 E0= -.28816815E+03  d E =-.897949E-45
    E0 / atoms = -288.16815 / 36 = -8.00467 eV
polymorph S420, state S420, 24 atoms: 1 F= -.19208874E+03 E0= -.19208874E+03  d E =-.894507E-25
    E0 / atoms = -192.08874 / 24 = -8.00370 eV
polymorph S469, state S469, 24 atoms: 1 F= -.19196371E+03 E0= -.19196371E+03  d E =-.764517E-47
    E0 / atoms = -191.96371 / 24 = -7.99849 eV
polymorph S650, state S650, 12 atoms: 1 F= -.95881652E+02 E0= -.95881652E+02  d E =-.407538E-18
    E0 / atoms = -95.88165 / 12 = -7.99014 eV
polymorph S1, state F1-SQS, 36 atoms: 1 F= -.28586984E+03 E0= -.28586984E+03  d E =-.472688E-28
    E0 / atoms = -285.86984 / 36 = -7.94083 eV

VASP's OSZICAR for state S2:
       N       E                     dE             d eps       ncg     rms          rms(c)
DAV:   1    -0.192652477748E+03   -0.19265E+03   -0.27471E+00 10575   0.107E+01    0.249E+00
DAV:   2    -0.192623107787E+03    0.29370E-01   -0.16565E-01 14175   0.246E+00    0.146E+00
DAV:   3    -0.192619993388E+03    0.31144E-02   -0.11099E-02 14280   0.580E-01    0.544E-01
DAV:   4    -0.192620070904E+03   -0.77516E-04   -0.21752E-03 13860   0.372E-01    0.910E-02
DAV:   5    -0.192620192212E+03   -0.12131E-03   -0.13000E-04 14730   0.755E-02    0.431E-02
DAV:   6    -0.192620276302E+03   -0.84090E-04   -0.36852E-05 11715   0.350E-02    0.866E-03
DAV:   7    -0.192620269859E+03    0.64425E-05   -0.23601E-06  6090   0.146E-02
   1 F= -.19262027E+03 E0= -.19262027E+03  d E =-.400842E-74

VASP's OUTCAR for state S2, positions and forces, with the atoms in the order H H H H H H H H Li Li Li Li O O O O O O O O Ag Ag Ag Ag:
 POSITION                                       TOTAL-FORCE (eV/Angst)
 -----------------------------------------------------------------------------------
     -4.19211     -3.31688     -1.85262        -0.004930     -0.006590     -0.001136
     -2.08547     -0.38285     -0.80214         0.004930     -0.006590      0.001136
     -1.25844     -2.55117     -3.45691         0.004930      0.006590      0.001136
     -3.36508     -5.48519     -4.50739        -0.004930      0.006590     -0.001136
     -4.57459     -5.42508     -1.03612        -0.003906      0.007790      0.006549
     -1.70299     -2.49106     -1.61864         0.003906      0.007790     -0.006549
     -3.74756     -3.37698     -3.69089        -0.003906     -0.007790      0.006549
     -0.87596     -0.44296     -4.27341         0.003906     -0.007790     -0.006549
     -2.75260     -1.99179     -5.14814         0.013729      0.009048     -0.015312
     -1.87092     -4.92581     -2.81615        -0.013729      0.009048      0.015312
     -3.57963     -0.94223     -2.49338         0.013729     -0.009048     -0.015312
     -2.69795     -3.87625     -0.16139        -0.013729     -0.009048      0.015312
     -0.70352     -5.34550     -4.31942        -0.019533      0.004650      0.010900
     -3.91999     -2.41148     -3.64488         0.019533      0.004650     -0.010900
     -3.65511     -5.19494     -3.62623         0.001340     -0.001379     -0.000888
     -0.96840     -2.26092     -4.33806        -0.001340     -0.001379      0.000888
     -1.53056     -3.45657     -1.66465        -0.019533     -0.004650      0.010900
     -4.74702     -0.52254     -0.99011         0.019533     -0.004650     -0.010900
     -1.79543     -0.67311     -1.68330        -0.001340      0.001379      0.000888
     -4.48215     -3.60713     -0.97147         0.001340      0.001379     -0.000888
      1.12800     -2.26541     -4.04874         0.029844     -0.006360      0.018321
     -5.75152     -5.19943     -3.91556        -0.029844     -0.006360     -0.018321
      0.30097     -0.66862     -1.39397         0.029844      0.006360      0.018321
     -6.57855     -3.60264     -1.26079        -0.029844      0.006360     -0.018321
 -----------------------------------------------------------------------------------
    total drift:                                0.000000     -0.000000     -0.000000
